# Band alignment by G₀W₀ for F1-1: Mg5Zn4O2F14

Its self-consistent runs, the preliminary ones and those for corrections included. Energies and band edges depend on the cutoff and k-points, and different programs and functionals share no zero. A gap that is reported also takes in k-points off these meshes
| Program | Functional | Cutoff (eV) | Cell | Å³/atom | k-points | Energy (eV) | Band edges on its mesh (eV) | Pressure (GPa) | Largest force (eV/Å) |
| --- | --- | --- | --- | --- | --- | --- | --- | --- | --- |
| Our DFT code | r2scan+rvv10 | 500 | Mg5Zn4O2F14 | 11.143 | 21 | −35429.72248 | 4.7589 7.3089 | 0.286 | 0.0950 |
| Our DFT code | r2scan+rvv10 | 500 | Mg5Zn4O2F14 | 11.143 | 48 | −35429.72263 | 4.7587 7.3088 | 0.286 | 0.0950 |
| Our DFT code | r2scan+rvv10 | 500 | Mg5Zn4O2F14 | 11.143 | 21 | −35429.72248 | 4.7589 7.3089 |  |  |
| Our DFT code | r2scan+rvv10 | 500 | F28Mg10Zn8O4 | 15.025 | 12 | −70857.90898 | 1.5882 4.0262 | −0.353 | 1.4834 |
| Our DFT code | r2scan+rvv10 | 500 | Mg5Zn4O2F14 | 11.143 | 36 | −35429.72245 | 4.7591 7.3090 | 0.286 | 0.0950 |
| Our DFT code | r2scan+rvv10 | 500 | F14Mg5Zn4O2 | 18.906 | 12 | −35428.49366 | −0.3168 2.1599 | −0.177 | 0.0866 |
| Our DFT code | r2scan+rvv10 | 500 | F14Mg5Zn4O2 | 18.906 | 12 | −35428.49418 | −0.3173 2.1598 | −0.178 | 0.0866 |
| Our DFT code | r2scan+rvv10 | 500 | F28Mg10Zn8O4 | 15.025 | 12 | −70858.21597 | 1.6575 4.0390 | −0.060 | 0.0894 |
| Our DFT code | r2scan+rvv10 | 500 | F28Mg10Zn8O4 | 15.025 | 12 | −70858.21703 | 1.6569 4.0387 | −0.059 | 0.0894 |
| Our DFT code | r2scan+rvv10 | 500 | Mg5Zn4O2F14 | 11.143 | 16 | −35429.72248 | 4.7590 7.3089 | 0.286 | 0.0950 |
| VASP | r2scan+rvv10 | 600 | Mg5Zn4O2F14 | 11.143 | 21 | −184.93849 |  | −0.139 | 0.0487 |
| Our DFT code | r2scan+rvv10 | 500 | Zn2O2 | 11.795 | 24 | −7787.06339 | 6.9759 8.1539 | −1.195 | 0.0209 |
| Our DFT code | r2scan+rvv10 | 500 | Zn2O2 | 11.702 | 24 | −7787.06487 | 7.0950 8.2875 | −0.001 | 0.0005 |
| Our DFT code | r2scan+rvv10 | 500 | Zn2O2 | 11.702 | 76 | −7787.06541 | 7.0944 8.2872 | 0.001 | 0.0004 |
| Our DFT code | r2scan+rvv10 | 500 | Zn2O2 | 11.702 | 24 | −7787.06487 | 7.0950 8.2875 |  |  |
| Our DFT code | r2scan+rvv10 | 500 | Zn12O12 | 20.135 | 9 | −46719.66263 | 1.8198 2.9320 | 0.616 | 0.0136 |
| Our DFT code | r2scan+rvv10 | 500 | Zn12O12 | 20.135 | 12 | −46719.66636 | 1.8181 2.9311 | 0.616 | 0.0133 |
| Our DFT code | r2scan+rvv10 | 500 | Zn2O2 | 11.702 | 96 | −7787.06496 | 7.0949 8.2874 | −0.001 | 0.0002 |
| Our DFT code | r2scan+rvv10 | 500 | Zn16O16 | 18.027 | 9 | −62293.78756 | 2.7261 3.7710 | 0.544 | 0.0301 |
| Our DFT code | r2scan+rvv10 | 500 | Zn16O16 | 18.027 | 12 | −62293.79355 | 2.7247 3.7701 | 0.544 | 0.0305 |
| Our DFT code | r2scan+rvv10 | 500 | Zn2O2 | 11.702 | 24 | −7787.06468 | 7.0952 8.2875 | −0.002 | 0.0003 |

Further known sources of error: the limited number of empty bands; the cutoff or the Fourier grid.
